# A search under pressure: Cs6KTlZn6Au4Cl24

DFT here is VASP in r²SCAN+rVV10.

P1 at 5 GPa, as DFT relaxed it:
P1; a 8.777, b 9.459, c 11.730, α 90.6, β 90.1, γ 95.4
Cs 0.815 0.538 0.095
Cs 0.779 0.023 0.933
Cs 0.037 0.766 0.432
Cs 0.305 0.018 0.080
Cs 0.319 0.564 0.927
Cs 0.104 0.328 0.598
K 0.540 0.754 0.594
Tl 0.566 0.355 0.431
Zn 0.179 0.907 0.757
Zn 0.430 0.662 0.264
Zn 0.696 0.429 0.756
Zn 0.649 0.933 0.256
Zn 0.932 0.671 0.763
Zn 0.188 0.409 0.232
Au 0.846 0.212 0.392
Au 0.500 0.114 0.625
Au 0.057 0.059 0.275
Au 0.369 0.225 0.857
Cl 0.251 0.213 0.349
Cl 0.954 0.441 0.841
Cl 0.647 0.153 0.182
Cl 0.456 0.440 0.673
Cl 0.315 0.551 0.427
Cl 0.601 0.317 0.928
Cl 0.186 0.673 0.677
Cl 0.073 0.290 0.082
Cl 0.674 0.660 0.349
Cl 0.427 0.904 0.826
Cl 0.174 0.654 0.178
Cl 0.682 0.666 0.842
Cl 0.956 0.432 0.341
Cl 0.121 0.134 0.827
Cl 0.814 0.546 0.593
Cl 0.554 0.783 0.098
Cl 0.899 0.890 0.181
Cl 0.744 0.199 0.678
Cl 0.402 0.895 0.340
Cl 0.909 0.894 0.679
Cl 0.747 0.988 0.444
Cl 0.054 0.794 0.927
Cl 0.261 0.015 0.577
Cl 0.447 0.432 0.174
Cs has 10 to 12 Cl at 3.27–3.94 Å; K has 11 Cl at 3.15–3.64 Å; Tl has 8 Cl at 3.01–3.59 Å; Zn has 5 or 6 Cl at 2.26–2.53 Å; Au has 2 Cl at 2.28–2.30 Å.

VASP's OSZICAR for P1 at 5 GPa, and the stress from its OUTCAR, to which the script adds a correction for the finite basis (the Pulay stress):
       N       E                     dE             d eps       ncg     rms          rms(c)
DAV:   1    -0.666542179355E+03   -0.66654E+03   -0.15532E+01  9135   0.386E+01    0.139E+01
DAV:   2    -0.666281285503E+03    0.26089E+00   -0.24206E+00  8850   0.274E+01    0.769E+00
DAV:   3    -0.666261526482E+03    0.19759E-01   -0.63285E-01  9075   0.468E+00    0.128E+00
DAV:   4    -0.666256031877E+03    0.54946E-02   -0.11416E-01  9165   0.412E+00    0.846E-01
DAV:   5    -0.666256433504E+03   -0.40163E-03   -0.31296E-02  9780   0.149E+00    0.419E-01
DAV:   6    -0.666256068568E+03    0.36494E-03   -0.48528E-03  8940   0.818E-01    0.210E-01
DAV:   7    -0.666256032357E+03    0.36211E-04   -0.22903E-03  8730   0.508E-01    0.929E-02
DAV:   8    -0.666255887166E+03    0.14519E-03   -0.46429E-04  9315   0.274E-01    0.475E-02
DAV:   9    -0.666255892391E+03   -0.52255E-05   -0.37847E-04  9240   0.108E-01    0.348E-02
DAV:  10    -0.666255894285E+03   -0.18941E-05   -0.30712E-05  4935   0.781E-02
   1 F= -.66625589E+03 E0= -.66625589E+03  d E =-.780613E-51
  in kB      49.49583    49.41156    49.15057     0.15259     0.04664     0.04247
  external pressure =       49.35 kB  Pullay stress =        0.00 kB

P2 at 5 GPa, as DFT relaxed it:
P1; a 8.669, b 9.452, c 11.888, α 89.6, β 89.9, γ 83.5
Cs 0.532 0.236 0.408
Cs 0.808 0.458 0.909
Cs 0.027 0.247 0.573
Cs 0.075 0.681 0.405
Cs 0.263 0.996 0.901
Cs 0.299 0.439 0.066
K 0.765 0.005 0.069
Tl 0.626 0.728 0.658
Zn 0.166 0.094 0.238
Zn 0.420 0.348 0.742
Zn 0.686 0.588 0.233
Zn 0.666 0.100 0.750
Zn 0.915 0.335 0.240
Zn 0.158 0.608 0.768
Au 0.487 0.887 0.371
Au 0.992 0.904 0.626
Au 0.345 0.787 0.122
Au 0.485 0.630 0.490
Cl 0.239 0.807 0.665
Cl 0.733 0.818 0.305
Cl 0.650 0.872 0.839
Cl 0.667 0.345 0.154
Cl 0.300 0.462 0.578
Cl 0.592 0.705 0.065
Cl 0.170 0.330 0.321
Cl 0.051 0.718 0.920
Cl 0.669 0.344 0.660
Cl 0.413 0.092 0.161
Cl 0.165 0.357 0.820
Cl 0.944 0.564 0.158
Cl 0.931 0.590 0.660
Cl 0.095 0.872 0.169
Cl 0.792 0.470 0.402
Cl 0.538 0.221 0.908
Cl 0.909 0.107 0.823
Cl 0.427 0.568 0.300
Cl 0.407 0.111 0.662
Cl 0.895 0.111 0.324
Cl 0.748 0.990 0.568
Cl 0.033 0.210 0.076
Cl 0.243 0.987 0.420
Cl 0.434 0.578 0.829
Cs has 10 or 11 Cl at 3.26–3.77 Å; K has 10 Cl at 3.19–3.44 Å; Tl has 4 Cl at 2.58–3.06 Å; Zn has 5 or 6 Cl at 2.24–2.55 Å; Au has 2 Cl at 2.28–2.59 Å; Tl–Au contacts of 2.56 Å.

VASP's OSZICAR for P2 at 5 GPa, and the stress from its OUTCAR, to which the script adds a correction for the finite basis (the Pulay stress):
       N       E                     dE             d eps       ncg     rms          rms(c)
DAV:   1    -0.665725072761E+03   -0.66573E+03   -0.10288E+01  8040   0.193E+01    0.775E+00
DAV:   2    -0.665646795671E+03    0.78277E-01   -0.11194E+00  8505   0.178E+01    0.550E+00
DAV:   3    -0.665642508098E+03    0.42876E-02   -0.16712E-01  9480   0.480E+00    0.215E+00
DAV:   4    -0.665646527451E+03   -0.40194E-02   -0.66047E-02  9015   0.174E+00    0.548E-01
DAV:   5    -0.665645953303E+03    0.57415E-03   -0.11997E-02  9165   0.118E+00    0.376E-01
DAV:   6    -0.665646073250E+03   -0.11995E-03   -0.37161E-03  8745   0.547E-01    0.230E-01
DAV:   7    -0.665646005168E+03    0.68083E-04   -0.60914E-04  8910   0.302E-01    0.491E-02
DAV:   8    -0.665646018646E+03   -0.13478E-04   -0.18318E-04  7020   0.203E-01    0.211E-02
DAV:   9    -0.665646018383E+03    0.26246E-06   -0.26116E-05  4905   0.442E-02
   1 F= -.66564602E+03 E0= -.66564602E+03  d E =-.526903E-18
  in kB      49.45794    49.51394    49.17074    -0.07707     0.04462     0.04408
  external pressure =       49.38 kB  Pullay stress =        0.00 kB

P3 at 5 GPa, as DFT relaxed it:
P1; a 8.850, b 9.403, c 11.769, α 92.2, β 93.7, γ 96.4
Cs 0.804 0.582 0.092
Cs 0.738 0.006 0.914
Cs 0.046 0.814 0.417
Cs 0.013 0.300 0.596
Cs 0.253 0.021 0.098
Cs 0.289 0.573 0.926
K 0.494 0.764 0.620
Tl 0.628 0.353 0.379
Zn 0.141 0.910 0.754
Zn 0.436 0.680 0.260
Zn 0.652 0.417 0.755
Zn 0.700 0.938 0.259
Zn 0.891 0.669 0.747
Zn 0.177 0.442 0.268
Au 0.552 0.072 0.510
Au 0.854 0.237 0.138
Au 0.332 0.223 0.876
Au 0.357 0.291 0.505
Cl 0.210 0.212 0.336
Cl 0.910 0.440 0.839
Cl 0.610 0.147 0.170
Cl 0.398 0.425 0.679
Cl 0.324 0.585 0.422
Cl 0.575 0.319 0.930
Cl 0.135 0.663 0.666
Cl 0.086 0.333 0.086
Cl 0.681 0.716 0.356
Cl 0.383 0.905 0.844
Cl 0.179 0.681 0.179
Cl 0.643 0.661 0.838
Cl 0.948 0.464 0.346
Cl 0.080 0.137 0.842
Cl 0.746 0.534 0.591
Cl 0.532 0.803 0.105
Cl 0.912 0.921 0.161
Cl 0.666 0.178 0.681
Cl 0.421 0.940 0.355
Cl 0.859 0.887 0.660
Cl 0.831 0.085 0.402
Cl 0.019 0.793 0.912
Cl 0.236 0.026 0.605
Cl 0.440 0.447 0.177
Cs has 10 or 11 Cl at 3.18–3.73 Å; K has 8 Cl at 3.03–3.54 Å; Tl has 6 Cl at 2.96–3.42 Å; Zn has 5 or 6 Cl at 2.27–2.67 Å; Au has 2 Cl at 2.28–2.35 Å.

VASP's OSZICAR for P3 at 5 GPa, and the stress from its OUTCAR, to which the script adds a correction for the finite basis (the Pulay stress):
       N       E                     dE             d eps       ncg     rms          rms(c)
DAV:   1    -0.665770740379E+03   -0.66577E+03   -0.10007E+01  7500   0.157E+01    0.771E+00
DAV:   2    -0.665707969496E+03    0.62771E-01   -0.93780E-01  8670   0.149E+01    0.534E+00
DAV:   3    -0.665701063177E+03    0.69063E-02   -0.18329E-01  9405   0.526E+00    0.199E+00
DAV:   4    -0.665705362166E+03   -0.42990E-02   -0.74027E-02  8460   0.140E+00    0.602E-01
DAV:   5    -0.665703939693E+03    0.14225E-02   -0.13538E-02  9060   0.124E+00    0.391E-01
DAV:   6    -0.665704210908E+03   -0.27122E-03   -0.52440E-03  8295   0.579E-01    0.229E-01
DAV:   7    -0.665704184418E+03    0.26490E-04   -0.66601E-04  9105   0.314E-01    0.637E-02
DAV:   8    -0.665704210623E+03   -0.26205E-04   -0.19351E-04  7395   0.200E-01    0.246E-02
DAV:   9    -0.665704210434E+03    0.18843E-06   -0.36148E-05  5265   0.482E-02
   1 F= -.66570421E+03 E0= -.66570421E+03  d E =-.295991E-24
  in kB      49.68473    49.60653    49.47058     0.05215     0.17404     0.08308
  external pressure =       49.59 kB  Pullay stress =        0.00 kB

K2ZnCl4 at 5 GPa, as DFT relaxed it:
C2/c; a 11.353, b 8.212, c 7.156, α 90.0, β 108.5, γ 90.0
K 8f 0.337 0.688 0.271
Zn 4e 0.500 0.168 0.250
Cl 8f 0.588 0.344 0.092
Cl 8f 0.654 0.972 0.957
K has 8 Cl at 3.00–3.25 Å; Zn has 4 Cl at 2.22–2.25 Å.

VASP's OSZICAR for K2ZnCl4 at 5 GPa, and the stress from its OUTCAR, to which the script adds a correction for the finite basis (the Pulay stress):
       N       E                     dE             d eps       ncg     rms          rms(c)
DAV:   1    -0.122222585596E+03   -0.12222E+03   -0.36960E+00  6168   0.317E+01    0.259E+00
DAV:   2    -0.122155309923E+03    0.67276E-01   -0.72993E-01  5992   0.235E+01    0.154E+00
DAV:   3    -0.122159864541E+03   -0.45546E-02   -0.55088E-02  6296   0.187E+00    0.887E-01
DAV:   4    -0.122160785454E+03   -0.92091E-03   -0.72763E-03  7056   0.881E-01    0.264E-01
DAV:   5    -0.122160801405E+03   -0.15950E-04   -0.18489E-03  6392   0.685E-01    0.118E-01
DAV:   6    -0.122160747765E+03    0.53640E-04   -0.23820E-04  6376   0.402E-01    0.389E-02
DAV:   7    -0.122160740136E+03    0.76290E-05   -0.54094E-05  5832   0.103E-01    0.138E-02
DAV:   8    -0.122160740207E+03   -0.71561E-07   -0.34847E-06  3464   0.316E-02
   1 F= -.12216074E+03 E0= -.12216074E+03  d E =-.211466E-11
  in kB      49.71449    49.70125    49.70658    -0.00000     0.00000    -0.00860
  external pressure =       49.71 kB  Pullay stress =        0.00 kB

CsZnCl3 at 5 GPa, as DFT relaxed it:
P63/mmc; a 6.783, b 6.783, c 5.762, α 90.0, β 90.0, γ 120.0
Cs 2d 0.333 0.667 0.750
Zn 2a 0.000 0.000 0.000
Cl 6h 0.835 0.669 0.750
Cs has 12 Cl at 3.39–3.49 Å; Zn has 6 Cl at 2.42 Å.

VASP's OSZICAR for CsZnCl3 at 5 GPa, and the stress from its OUTCAR, to which the script adds a correction for the finite basis (the Pulay stress):
       N       E                     dE             d eps       ncg     rms          rms(c)
DAV:   1    -0.121937572496E+03   -0.12194E+03   -0.27901E+00  2168   0.297E+01    0.282E+00
DAV:   2    -0.121878525636E+03    0.59047E-01   -0.51761E-01  2232   0.265E+01    0.191E+00
DAV:   3    -0.121880199263E+03   -0.16736E-02   -0.48430E-02  2528   0.275E+00    0.107E+00
DAV:   4    -0.121880700239E+03   -0.50098E-03   -0.78501E-03  2696   0.183E+00    0.233E-01
DAV:   5    -0.121880633578E+03    0.66661E-04   -0.22217E-03  2472   0.116E+00    0.987E-02
DAV:   6    -0.121880629568E+03    0.40100E-05   -0.26047E-04  2408   0.433E-01    0.400E-02
DAV:   7    -0.121880629239E+03    0.32985E-06   -0.30891E-05  2104   0.696E-02    0.150E-02
DAV:   8    -0.121880630216E+03   -0.97710E-06   -0.25802E-06  1176   0.438E-02
   1 F= -.12188063E+03 E0= -.12188063E+03  d E =-.505583E-20
  in kB      49.71022    49.71022    49.78091    -0.00000     0.00000     0.00000
  external pressure =       49.73 kB  Pullay stress =        0.00 kB

Cs3Tl2Cl9 at 5 GPa, as DFT relaxed it:
R-3c; a 12.142, b 12.142, c 17.022, α 90.0, β 90.0, γ 120.0
Cs 18e 0.336 0.000 0.250
Tl 12c 0.333 0.667 0.810
Cl 18e 0.169 0.667 0.917
Cl 36f 0.819 0.815 0.081
Cs has 12 Cl at 3.33–3.54 Å; Tl has 6 Cl at 2.46–2.70 Å.

VASP's OSZICAR for Cs3Tl2Cl9 at 5 GPa, and the stress from its OUTCAR, to which the script adds a correction for the finite basis (the Pulay stress):
       N       E                     dE             d eps       ncg     rms          rms(c)
DAV:   1    -0.515234582680E+03   -0.51523E+03   -0.55459E+00  2535   0.102E+01    0.419E+00
DAV:   2    -0.515224790545E+03    0.97921E-02   -0.38682E-01  2955   0.273E+00    0.316E+00
DAV:   3    -0.515223934135E+03    0.85641E-03   -0.63376E-02  3105   0.917E-01    0.146E+00
DAV:   4    -0.515226475729E+03   -0.25416E-02   -0.12515E-02  3420   0.413E-01    0.257E-01
DAV:   5    -0.515226295823E+03    0.17991E-03   -0.80226E-04  3060   0.100E-01    0.137E-01
DAV:   6    -0.515226322392E+03   -0.26569E-04   -0.49569E-04  3420   0.808E-02    0.391E-02
DAV:   7    -0.515226327720E+03   -0.53287E-05   -0.26255E-05  2160   0.191E-02
   1 F= -.51522633E+03 E0= -.51522633E+03  d E =-.126920E-65
  in kB      49.92810    49.92810    49.98253    -0.00000     0.00000    -0.00000
  external pressure =       49.95 kB  Pullay stress =        0.00 kB

KAuCl4 at 5 GPa, as DFT relaxed it:
C2/c; a 11.254, b 5.245, c 9.207, α 90.0, β 99.1, γ 90.0
K 4e 0.000 0.759 0.250
Au 4d 0.750 0.750 0.500
Cl 8f 0.952 0.748 0.575
Cl 8f 0.731 0.411 0.653
K has 10 Cl at 3.05–3.36 Å; Au has 4 Cl at 2.27–2.30 Å.

VASP's OSZICAR for KAuCl4 at 5 GPa, and the stress from its OUTCAR, to which the script adds a correction for the finite basis (the Pulay stress):
       N       E                     dE             d eps       ncg     rms          rms(c)
DAV:   1    -0.174219550979E+03   -0.17422E+03   -0.27790E+00  6562   0.164E+01    0.847E+00
DAV:   2    -0.174223024088E+03   -0.34731E-02   -0.12657E-01  8125   0.374E+00    0.467E+00
DAV:   3    -0.174224722439E+03   -0.16984E-02   -0.20553E-02  7898   0.115E+00    0.689E-01
DAV:   4    -0.174225171651E+03   -0.44921E-03   -0.38655E-03  7011   0.386E-01    0.194E-01
DAV:   5    -0.174225014615E+03    0.15704E-03   -0.59223E-04  8124   0.203E-01    0.133E-01
DAV:   6    -0.174225045836E+03   -0.31221E-04   -0.26052E-04  6924   0.963E-02    0.301E-02
DAV:   7    -0.174225045689E+03    0.14687E-06   -0.81457E-06  4580   0.449E-02
   1 F= -.17422505E+03 E0= -.17422505E+03  d E =-.524893E-13
  in kB      50.04736    50.01583    49.86265     0.00000     0.00000     0.27825
  external pressure =       49.98 kB  Pullay stress =        0.00 kB

Au at 5 GPa, as DFT relaxed it:
Fm-3m; a 4.064, b 4.064, c 4.064, α 90.0, β 90.0, γ 90.0
Au 4a 0.000 0.000 0.000
Au has 12 neighbours at 2.87 Å.

VASP's OSZICAR for Au at 5 GPa, and the stress from its OUTCAR, to which the script adds a correction for the finite basis (the Pulay stress):
       N       E                     dE             d eps       ncg     rms          rms(c)
DAV:   1    -0.494329432658E+02   -0.49433E+02   -0.59741E-01  8000   0.126E+01    0.529E+00
DAV:   2    -0.494201927542E+02    0.12751E-01   -0.84455E-03  7880   0.175E+00    0.350E+00
DAV:   3    -0.494195463688E+02    0.64639E-03   -0.33655E-03  7928   0.841E-01    0.622E-01
DAV:   4    -0.494194251395E+02    0.12123E-03   -0.27904E-04  7480   0.449E-01    0.304E-02
DAV:   5    -0.494194347558E+02   -0.96163E-05   -0.14158E-05  6632   0.371E-02    0.183E-02
DAV:   6    -0.494194369080E+02   -0.21522E-05   -0.34239E-07  6360   0.140E-02    0.120E-03
DAV:   7    -0.494194369799E+02   -0.71889E-07   -0.80438E-08  3712   0.278E-03
   1 F= -.49419437E+02 E0= -.49418959E+02  d E =-.955955E-03
  in kB      51.37780    51.37780    51.37780    -0.00000    -0.00000     0.00000
  external pressure =       51.38 kB  Pullay stress =        0.00 kB

ZnCl2 at 5 GPa, as DFT relaxed it:
P-3m1; a 3.453, b 3.453, c 5.387, α 90.0, β 90.0, γ 120.0
Zn 1a 0.000 0.000 0.000
Cl 2d 0.667 0.333 0.253
Zn has 6 Cl at 2.42 Å.

VASP's OSZICAR for ZnCl2 at 5 GPa, and the stress from its OUTCAR, to which the script adds a correction for the finite basis (the Pulay stress):
       N       E                     dE             d eps       ncg     rms          rms(c)
DAV:   1    -0.240849467851E+02   -0.24085E+02   -0.86557E-01  2960   0.285E+01    0.146E+00
DAV:   2    -0.240504712158E+02    0.34476E-01   -0.22189E-01  3248   0.207E+01    0.713E-01
DAV:   3    -0.240517413654E+02   -0.12701E-02   -0.82749E-03  3216   0.263E+00    0.406E-01
DAV:   4    -0.240516957302E+02    0.45635E-04   -0.11525E-03  3280   0.420E-01    0.466E-02
DAV:   5    -0.240516706619E+02    0.25068E-04   -0.46517E-05  2960   0.762E-02    0.117E-02
DAV:   6    -0.240516708847E+02   -0.22287E-06   -0.54016E-06  3232   0.225E-02
   1 F= -.24051671E+02 E0= -.24051671E+02  d E =-.215780E-31
  in kB      50.25403    50.25403    50.19628     0.00000    -0.00000     0.00000
  external pressure =       50.23 kB  Pullay stress =        0.00 kB
